# A comparison of methods: Zn5Fe5Co5Br24O3

The nominal charges in Zn5Fe5Co5Br24O3 are Zn +2, Fe +2, Co +2, Br -1 and O -2.

VASP's OUTCAR for polymorph F1, relaxed in r2SCAN+D3(BJ)
  FREE ENERGIE OF THE ION-ELECTRON SYSTEM (eV)
  ---------------------------------------------------
  free  energy   TOTEN  =      -572.05210705 eV
  energy  without entropy=     -572.04972369  energy(sigma->0) =     -572.05091537
 Edisp (eV)   -5.20469
  in kB      -6.08287    -6.77433    -6.71796    -0.06169    -0.55010    -0.41873
  external pressure =       -6.53 kB  Pullay stress =        0.00 kB
 VOLUME and BASIS-vectors are now :
 -----------------------------------------------------------------------------
  energy-cutoff  :      600.00
  volume of cell :      992.11
      direct lattice vectors                 reciprocal lattice vectors
     6.440953000  0.000000000  0.000000000     0.155256528 -0.089554965 -0.011146859
     3.218413000  5.579586000 -0.000000000    -0.000000000  0.179224767  0.002725839
     1.739843000 -0.419865000 27.606251000    -0.000000000  0.000000000  0.036223680
  length of vectors
     6.440953000  6.441270230 27.664208547     0.179579881  0.179245494  0.036223680

VASP's OUTCAR for polymorph F1, relaxed in r2SCAN+D4
  FREE ENERGIE OF THE ION-ELECTRON SYSTEM (eV)
  ---------------------------------------------------
  free  energy   TOTEN  =      -571.03744866 eV
  energy  without entropy=     -571.03427298  energy(sigma->0) =     -571.03586082
  Edisp (eV):   -4.13898
  in kB      -6.63391    -8.34913    -7.41731    -0.26028     0.24020     0.11076
  external pressure =       -7.47 kB  Pullay stress =        0.00 kB
 VOLUME and BASIS-vectors are now :
 -----------------------------------------------------------------------------
  energy-cutoff  :      600.00
  volume of cell :     1009.49
      direct lattice vectors                 reciprocal lattice vectors
     6.460010370 -0.000856732  0.006328460     0.154797628 -0.089272174 -0.011181532
     3.227193421  5.595635709  0.002443137     0.000021037  0.178697385  0.002717515
     1.772170763 -0.424894117 27.926321450    -0.000035081  0.000004597  0.035810808
  length of vectors
     6.460013526  6.459560537 27.985720536     0.179044277  0.178718049  0.035810825

VASP's OUTCAR for polymorph F1, relaxed in r2SCAN+rVV10
  FREE ENERGIE OF THE ION-ELECTRON SYSTEM (eV)
  ---------------------------------------------------
  free  energy   TOTEN  =      -554.36779121 eV
  energy  without entropy=     -554.36411638  energy(sigma->0) =     -554.36595379
  in kB      -6.20540    -5.80826    -5.51938     0.57886    -0.31913    -0.59305
  external pressure =       -5.84 kB  Pullay stress =        0.00 kB
 VOLUME and BASIS-vectors are now :
 -----------------------------------------------------------------------------
  energy-cutoff  :      600.00
  volume of cell :      992.11
      direct lattice vectors                 reciprocal lattice vectors
     6.440952653  0.000000000 -0.000000000     0.155256536 -0.089554977 -0.011146859
     3.218413446  5.579586293 -0.000000000    -0.000000000  0.179224757  0.002725842
     1.739842670 -0.419865395 27.606250749     0.000000000  0.000000000  0.036223680
  length of vectors
     6.440952653  6.441270706 27.664208282     0.179579895  0.179245485  0.036223680

VASP's OUTCAR for polymorph F2, relaxed in r2SCAN+D3(BJ)
  FREE ENERGIE OF THE ION-ELECTRON SYSTEM (eV)
  ---------------------------------------------------
  free  energy   TOTEN  =      -571.77831205 eV
  energy  without entropy=     -571.77830993  energy(sigma->0) =     -571.77831099
 Edisp (eV)   -5.16282
  in kB      -5.60178    -5.98334    -5.79016     0.60496     0.07184    -0.17581
  external pressure =       -5.79 kB  Pullay stress =        0.00 kB
 VOLUME and BASIS-vectors are now :
 -----------------------------------------------------------------------------
  energy-cutoff  :      600.00
  volume of cell :      999.81
      direct lattice vectors                 reciprocal lattice vectors
     6.444504659 -0.007565768 -0.000268625     0.155276630  0.089380782  0.017621879
    -3.228181707  5.606925956  0.006228079     0.000210186  0.178453641  0.016403973
    -1.678163459 -2.542956974 27.685529094     0.000001459 -0.000039277  0.036116433
  length of vectors
     6.444509106  6.469838839 27.852672834     0.180028572  0.179206129  0.036116455

VASP's OUTCAR for polymorph F2, relaxed in r2SCAN+D4
  FREE ENERGIE OF THE ION-ELECTRON SYSTEM (eV)
  ---------------------------------------------------
  free  energy   TOTEN  =      -570.79792491 eV
  energy  without entropy=     -570.79792437  energy(sigma->0) =     -570.79792464
  Edisp (eV):   -4.13563
  in kB      -5.25406    -6.49387    -5.80251     0.19648     0.12620    -0.05847
  external pressure =       -5.85 kB  Pullay stress =        0.00 kB
 VOLUME and BASIS-vectors are now :
 -----------------------------------------------------------------------------
  energy-cutoff  :      600.00
  volume of cell :     1009.21
      direct lattice vectors                 reciprocal lattice vectors
     6.454525143 -0.006387995 -0.000795990     0.155020489  0.089191314  0.017448867
    -3.232169629  5.615501445  0.011379873     0.000178304  0.178148389  0.016148893
    -1.683505165 -2.523318281 27.854867414     0.000004357 -0.000070232  0.035894269
  length of vectors
     6.454528353  6.479267435 28.019546096     0.179696704  0.178878917  0.035894338

VASP's OUTCAR for polymorph F2, relaxed in r2SCAN+rVV10
  FREE ENERGIE OF THE ION-ELECTRON SYSTEM (eV)
  ---------------------------------------------------
  free  energy   TOTEN  =      -554.15375674 eV
  energy  without entropy=     -554.15066886  energy(sigma->0) =     -554.15221280
  in kB      -5.77025    -5.41152    -5.65117     0.58684     0.08792    -0.06846
  external pressure =       -5.61 kB  Pullay stress =        0.00 kB
 VOLUME and BASIS-vectors are now :
 -----------------------------------------------------------------------------
  energy-cutoff  :      600.00
  volume of cell :      997.15
      direct lattice vectors                 reciprocal lattice vectors
     6.449811976 -0.000000000 -0.000000000     0.155043279  0.089377925  0.017742737
    -3.224273814  5.593125900  0.000000000     0.000000000  0.178790898  0.016626265
    -1.681411440 -2.570441297 27.641295835     0.000000000  0.000000000  0.036177754
  length of vectors
     6.449811976  6.455927428 27.811428377     0.179837806  0.179562295  0.036177754

VASP's OUTCAR for polymorph F3, relaxed in r2SCAN+D3(BJ)
  FREE ENERGIE OF THE ION-ELECTRON SYSTEM (eV)
  ---------------------------------------------------
  free  energy   TOTEN  =      -571.60559599 eV
  energy  without entropy=     -571.60018333  energy(sigma->0) =     -571.60288966
 Edisp (eV)   -5.18090
  in kB      -7.33526    -8.24280    -7.17176    -0.39542     0.00110    -0.85153
  external pressure =       -7.58 kB  Pullay stress =        0.00 kB
 VOLUME and BASIS-vectors are now :
 -----------------------------------------------------------------------------
  energy-cutoff  :      600.00
  volume of cell :      996.89
      direct lattice vectors                 reciprocal lattice vectors
     6.437636018  0.006984516 -0.004444044     0.155247705  0.089045646  0.011287032
    -3.206526077  5.590545629 -0.000702929    -0.000182691  0.178770685  0.016320833
    -0.562738173 -2.527957871 27.683756035     0.000024917  0.000018834  0.036124492
  length of vectors
     6.437641341  6.444843707 27.804632590     0.179327561  0.179514235  0.036124506

VASP's OUTCAR for polymorph F3, relaxed in r2SCAN+D4
  FREE ENERGIE OF THE ION-ELECTRON SYSTEM (eV)
  ---------------------------------------------------
  free  energy   TOTEN  =      -571.00048253 eV
  energy  without entropy=     -571.00048252  energy(sigma->0) =     -571.00048252
  Edisp (eV):   -4.15526
  in kB      -5.99007    -6.13869    -5.96853     0.47198    -0.14374    -0.07975
  external pressure =       -6.03 kB  Pullay stress =        0.00 kB
 VOLUME and BASIS-vectors are now :
 -----------------------------------------------------------------------------
  energy-cutoff  :      600.00
  volume of cell :     1005.46
      direct lattice vectors                 reciprocal lattice vectors
     6.440077953 -0.009482906  0.006994489     0.155396686  0.088946866  0.010966251
    -3.210333661  5.608749894 -0.000502868     0.000245389  0.178434737  0.015977987
    -0.538491503 -2.493772969 27.857567891    -0.000039013 -0.000019112  0.035894423
  length of vectors
     6.440088733  6.462531844 27.974148165     0.179387663  0.179148854  0.035894449

VASP's OUTCAR for polymorph F3, relaxed in r2SCAN+rVV10
  FREE ENERGIE OF THE ION-ELECTRON SYSTEM (eV)
  ---------------------------------------------------
  free  energy   TOTEN  =      -554.35508073 eV
  energy  without entropy=     -554.35507790  energy(sigma->0) =     -554.35507931
  in kB      -5.69644    -5.79150    -5.54853    -0.07912    -0.07423    -0.07826
  external pressure =       -5.68 kB  Pullay stress =        0.00 kB
 VOLUME and BASIS-vectors are now :
 -----------------------------------------------------------------------------
  energy-cutoff  :      600.00
  volume of cell :      990.55
      direct lattice vectors                 reciprocal lattice vectors
     6.440230086 -0.004855461  0.000570496     0.155339767  0.089218729  0.016406547
    -3.206306624  5.581462040  0.005849701     0.000134118  0.179229647  0.011376764
    -1.907325438 -1.748385895 27.566572359    -0.000003243 -0.000039879  0.036273066
  length of vectors
     6.440231942  6.436859086 27.687734742     0.179887741  0.179590410  0.036273088

VASP's OUTCAR for polymorph S651, relaxed in r2SCAN+D3(BJ)
  FREE ENERGIE OF THE ION-ELECTRON SYSTEM (eV)
  ---------------------------------------------------
  free  energy   TOTEN  =      -571.78960978 eV
  energy  without entropy=     -571.78900648  energy(sigma->0) =     -571.78930813
 Edisp (eV)   -5.00599
  in kB      -6.39124    -6.24994    -6.25793     0.01965    -0.00509    -0.02571
  external pressure =       -6.30 kB  Pullay stress =        0.00 kB
 VOLUME and BASIS-vectors are now :
 -----------------------------------------------------------------------------
  energy-cutoff  :      600.00
  volume of cell :     1038.07
      direct lattice vectors                 reciprocal lattice vectors
    10.369219348 -0.012118570  0.003057775     0.096436060  0.007226737  0.039543512
    -0.826988214 11.081627539 -0.008409115     0.000089126  0.090288290  0.055593965
    -3.289182488 -5.561712035  9.037862647    -0.000032544  0.000081562  0.110683977
  length of vectors
    10.369226881 11.112445686 11.110100064     0.104478844  0.106031468  0.110684012

VASP's OUTCAR for polymorph S651, relaxed in r2SCAN+D4
  FREE ENERGIE OF THE ION-ELECTRON SYSTEM (eV)
  ---------------------------------------------------
  free  energy   TOTEN  =      -570.83306329 eV
  energy  without entropy=     -570.83250261  energy(sigma->0) =     -570.83278295
  Edisp (eV):   -4.00119
  in kB      -7.34521    -7.21148    -7.15293    -0.04309    -0.01376     0.00713
  external pressure =       -7.24 kB  Pullay stress =        0.00 kB
 VOLUME and BASIS-vectors are now :
 -----------------------------------------------------------------------------
  energy-cutoff  :      600.00
  volume of cell :     1051.22
      direct lattice vectors                 reciprocal lattice vectors
    10.415118599 -0.019016026  0.016343401     0.095966006  0.007327170  0.039281700
    -0.837950031 11.130129794 -0.028961064     0.000077168  0.089996532  0.055537263
    -3.288523307 -5.599500996  9.078399100    -0.000172517  0.000273908  0.110258032
  length of vectors
    10.415148781 11.161666015 11.161815585     0.103952940  0.105753342  0.110258508

VASP's OUTCAR for polymorph S651, relaxed in r2SCAN+rVV10
  FREE ENERGIE OF THE ION-ELECTRON SYSTEM (eV)
  ---------------------------------------------------
  free  energy   TOTEN  =      -554.06299634 eV
  energy  without entropy=     -554.06231032  energy(sigma->0) =     -554.06265333
  in kB      -5.67564    -5.50865    -5.60011    -0.04070     0.04329    -0.09787
  external pressure =       -5.59 kB  Pullay stress =        0.00 kB
 VOLUME and BASIS-vectors are now :
 -----------------------------------------------------------------------------
  energy-cutoff  :      600.00
  volume of cell :     1034.10
      direct lattice vectors                 reciprocal lattice vectors
    10.364164556 -0.000000000  0.000000000     0.096486311  0.007100392  0.039613689
    -0.813663241 11.056765139 -0.000000000    -0.000000000  0.090442366  0.055593452
    -3.296722660 -5.546904021  9.023996677    -0.000000000  0.000000000  0.110815644
  length of vectors
    10.364164556 11.086663303 11.093648658     0.104543140  0.106162392  0.110815644

VASP's OUTCAR for polymorph S526, relaxed in r2SCAN+D3(BJ)
  FREE ENERGIE OF THE ION-ELECTRON SYSTEM (eV)
  ---------------------------------------------------
  free  energy   TOTEN  =      -571.99376894 eV
  energy  without entropy=     -571.98906666  energy(sigma->0) =     -571.99141780
 Edisp (eV)   -5.17159
  in kB      -6.92039    -6.46658    -6.13756    -0.02660    -0.13124     0.08900
  external pressure =       -6.51 kB  Pullay stress =        0.00 kB
 VOLUME and BASIS-vectors are now :
 -----------------------------------------------------------------------------
  energy-cutoff  :      600.00
  volume of cell :      998.24
      direct lattice vectors                 reciprocal lattice vectors
     6.438154981  0.003403218 -0.000249482     0.155277823  0.088410784  0.014322149
    -3.205203708  5.629727559 -0.002204498    -0.000093028  0.177584051  0.021771926
    -0.617425427 -3.376086731 27.534620918     0.000001399  0.000015019  0.036319787
  length of vectors
     6.438155885  6.478207164 27.747694046     0.179256222  0.178913723  0.036319790

VASP's OUTCAR for polymorph S526, relaxed in r2SCAN+D4
  FREE ENERGIE OF THE ION-ELECTRON SYSTEM (eV)
  ---------------------------------------------------
  free  energy   TOTEN  =      -571.03673004 eV
  energy  without entropy=     -571.03260718  energy(sigma->0) =     -571.03466861
  Edisp (eV):   -4.10662
  in kB      -8.59565    -8.36814    -8.42962     0.00241    -0.07336    -0.15105
  external pressure =       -8.46 kB  Pullay stress =        0.00 kB
 VOLUME and BASIS-vectors are now :
 -----------------------------------------------------------------------------
  energy-cutoff  :      600.00
  volume of cell :     1016.92
      direct lattice vectors                 reciprocal lattice vectors
     6.465141978 -0.001228380  0.004114823     0.154683444  0.088274401  0.014097652
    -3.222699450  5.648282521 -0.007129530     0.000019893  0.177083594  0.021608811
    -0.598924676 -3.398804535 27.853658192    -0.000022846  0.000032286  0.035905375
  length of vectors
     6.465143404  6.502994542 28.066650276     0.178656322  0.178397142  0.035905397

VASP's OUTCAR for polymorph S526, relaxed in r2SCAN+rVV10
  FREE ENERGIE OF THE ION-ELECTRON SYSTEM (eV)
  ---------------------------------------------------
  free  energy   TOTEN  =      -554.35056801 eV
  energy  without entropy=     -554.34569463  energy(sigma->0) =     -554.34813132
  in kB      -6.72543    -5.71215    -5.34479     0.04824    -0.24693    -0.17419
  external pressure =       -5.93 kB  Pullay stress =        0.00 kB
 VOLUME and BASIS-vectors are now :
 -----------------------------------------------------------------------------
  energy-cutoff  :      600.00
  volume of cell :      998.10
      direct lattice vectors                 reciprocal lattice vectors
     6.440261546 -0.000000000  0.000000000     0.155273197  0.088530170  0.014279229
    -3.209228219  5.628670158  0.000000000     0.000000000  0.177661858  0.021697961
    -0.614782604 -3.362725325 27.533832396    -0.000000000 -0.000000000  0.036318954
  length of vectors
     6.440261546  6.479280323 27.745230323     0.179307705  0.178981947  0.036318954

VASP's OUTCAR for polymorph S470, relaxed in r2SCAN+D3(BJ)
  FREE ENERGIE OF THE ION-ELECTRON SYSTEM (eV)
  ---------------------------------------------------
  free  energy   TOTEN  =      -571.83937612 eV
  energy  without entropy=     -571.83686093  energy(sigma->0) =     -571.83811853
 Edisp (eV)   -5.08112
  in kB      -5.20784    -5.23749    -5.92390     0.36059     0.12128    -0.18497
  external pressure =       -5.46 kB  Pullay stress =        0.00 kB
 VOLUME and BASIS-vectors are now :
 -----------------------------------------------------------------------------
  energy-cutoff  :      600.00
  volume of cell :     1015.53
      direct lattice vectors                 reciprocal lattice vectors
     6.444021000  0.000000000  0.000000000     0.155182610 -0.089069056  0.001140832
     3.208294000  5.589724000  0.000000000     0.000000000  0.178899710 -0.013528642
     1.016437000  2.132023000 28.193391000     0.000000000  0.000000000  0.035469306
  length of vectors
     6.444021000  6.445010845 28.292153724     0.178930827  0.179410508  0.035469306

VASP's OUTCAR for polymorph S470, relaxed in r2SCAN+D4
  FREE ENERGIE OF THE ION-ELECTRON SYSTEM (eV)
  ---------------------------------------------------
  free  energy   TOTEN  =      -570.87578602 eV
  energy  without entropy=     -570.87287995  energy(sigma->0) =     -570.87433299
  Edisp (eV):   -4.04562
  in kB      -6.23003    -7.58111    -7.29938     0.33262    -0.07368    -0.07423
  external pressure =       -7.04 kB  Pullay stress =        0.00 kB
 VOLUME and BASIS-vectors are now :
 -----------------------------------------------------------------------------
  energy-cutoff  :      600.00
  volume of cell :     1034.31
      direct lattice vectors                 reciprocal lattice vectors
     6.465135234  0.001925956  0.000231655     0.154702220 -0.088797221  0.001056378
     3.220476803  5.610655287 -0.004082977    -0.000052627  0.178252872 -0.013241838
     1.021418146  2.118769230 28.517411879    -0.000001264  0.000026243  0.035064391
  length of vectors
     6.465135525  6.469230267 28.614249218     0.178378360  0.178744050  0.035064401

VASP's OUTCAR for polymorph S470, relaxed in r2SCAN+rVV10
  FREE ENERGIE OF THE ION-ELECTRON SYSTEM (eV)
  ---------------------------------------------------
  free  energy   TOTEN  =      -554.18299928 eV
  energy  without entropy=     -554.18021915  energy(sigma->0) =     -554.18160922
  in kB      -5.55206    -5.44839    -5.73856     0.36973     0.11351    -0.13064
  external pressure =       -5.58 kB  Pullay stress =        0.00 kB
 VOLUME and BASIS-vectors are now :
 -----------------------------------------------------------------------------
  energy-cutoff  :      600.00
  volume of cell :     1015.53
      direct lattice vectors                 reciprocal lattice vectors
     6.444021239  0.000000000 -0.000000000     0.155182605 -0.089069044  0.001140833
     3.208293990  5.589724483 -0.000000000    -0.000000000  0.178899694 -0.013528642
     1.016436824  2.132023209 28.193391133    -0.000000000  0.000000000  0.035469305
  length of vectors
     6.444021239  6.445011259 28.292153866     0.178930816  0.179410492  0.035469305

VASP's OUTCAR for polymorph S533, relaxed in r2SCAN+D3(BJ)
  FREE ENERGIE OF THE ION-ELECTRON SYSTEM (eV)
  ---------------------------------------------------
  free  energy   TOTEN  =      -571.90578518 eV
  energy  without entropy=     -571.90461697  energy(sigma->0) =     -571.90520107
 Edisp (eV)   -5.15322
  in kB      -6.20370    -5.93117    -6.08148    -0.13393     0.00994     0.05285
  external pressure =       -6.07 kB  Pullay stress =        0.00 kB
 VOLUME and BASIS-vectors are now :
 -----------------------------------------------------------------------------
  energy-cutoff  :      600.00
  volume of cell :     1001.88
      direct lattice vectors                 reciprocal lattice vectors
     6.454117414  0.016063754 -0.004948345     0.155161563 -0.089033440  0.000148373
     3.222199336  5.615419882 -0.008998134    -0.000452999  0.178321843 -0.011961373
     1.040458006  1.859369876 27.680346047     0.000027591  0.000042051  0.036122854
  length of vectors
     6.454139301  6.474225048 27.762229134     0.178891269  0.178723136  0.036122889

VASP's OUTCAR for polymorph S533, relaxed in r2SCAN+rVV10
  FREE ENERGIE OF THE ION-ELECTRON SYSTEM (eV)
  ---------------------------------------------------
  free  energy   TOTEN  =      -554.24203690 eV
  energy  without entropy=     -554.24052591  energy(sigma->0) =     -554.24128141
  in kB      -5.62792    -6.14906    -5.66729     0.32828     0.10511     0.14991
  external pressure =       -5.81 kB  Pullay stress =        0.00 kB
 VOLUME and BASIS-vectors are now :
 -----------------------------------------------------------------------------
  energy-cutoff  :      600.00
  volume of cell :      997.94
      direct lattice vectors                 reciprocal lattice vectors
     6.438364843 -0.019145513 -0.000277503     0.155584377  0.089089317  0.011964492
    -3.221306750  5.626490545 -0.006284852     0.000529970  0.178047511  0.012003207
    -1.058707490 -1.857340895 27.597290936     0.000001685  0.000041443  0.036238295
  length of vectors
     6.438393315  6.483382800 27.679975501     0.179684595  0.178452442  0.036238318

VASP's OUTCAR for polymorph S510, relaxed in r2SCAN+D3(BJ)
  FREE ENERGIE OF THE ION-ELECTRON SYSTEM (eV)
  ---------------------------------------------------
  free  energy   TOTEN  =      -571.83687651 eV
  energy  without entropy=     -571.82223238  energy(sigma->0) =     -571.82955444
 Edisp (eV)   -5.18632
  in kB      -4.23492    -3.29029    -4.20976    -0.09423    -0.03987    -0.48555
  external pressure =       -3.91 kB  Pullay stress =        0.00 kB
 VOLUME and BASIS-vectors are now :
 -----------------------------------------------------------------------------
  energy-cutoff  :      600.00
  volume of cell :      994.84
      direct lattice vectors                 reciprocal lattice vectors
     6.436877687 -0.000000000  0.000000000     0.155354824 -0.089059722  0.001203922
     3.203755080  5.588596026  0.000000000     0.000000000  0.178935818 -0.012228882
     0.869165117  1.890006732 27.655012836    -0.000000000 -0.000000000  0.036159810
  length of vectors
     6.436877687  6.441773992 27.733144582     0.179075975  0.179353206  0.036159810

VASP's OUTCAR for polymorph S510, relaxed in r2SCAN+D4
  FREE ENERGIE OF THE ION-ELECTRON SYSTEM (eV)
  ---------------------------------------------------
  free  energy   TOTEN  =      -570.87350084 eV
  energy  without entropy=     -570.85894698  energy(sigma->0) =     -570.86622391
  Edisp (eV):   -4.16413
  in kB      -3.55266    -4.45330    -3.99113    -0.46192     0.33412     0.15394
  external pressure =       -4.00 kB  Pullay stress =        0.00 kB
 VOLUME and BASIS-vectors are now :
 -----------------------------------------------------------------------------
  energy-cutoff  :      600.00
  volume of cell :     1003.01
      direct lattice vectors                 reciprocal lattice vectors
     6.452942074  0.000823697 -0.001099028     0.154979708 -0.089281243  0.001399763
     3.225188147  5.598399874 -0.004729620    -0.000024770  0.178626969 -0.011562598
     0.784643018  1.797328757 27.764691176     0.000006130  0.000026894  0.036015054
  length of vectors
     6.452942220  6.460955200 27.833866627     0.178862544  0.179000806  0.036015065

VASP's OUTCAR for polymorph S510, relaxed in r2SCAN+rVV10
  FREE ENERGIE OF THE ION-ELECTRON SYSTEM (eV)
  ---------------------------------------------------
  free  energy   TOTEN  =      -554.18079597 eV
  energy  without entropy=     -554.16604567  energy(sigma->0) =     -554.17342082
  in kB      -8.27607    -9.10839    -7.13764     0.73301    -0.11040     0.35161
  external pressure =       -8.17 kB  Pullay stress =        0.00 kB
 VOLUME and BASIS-vectors are now :
 -----------------------------------------------------------------------------
  energy-cutoff  :      600.00
  volume of cell :     1005.38
      direct lattice vectors                 reciprocal lattice vectors
     6.468220000  0.000000000  0.000000000     0.154602039 -0.088855327  0.001484446
     3.223400000  5.608490000  0.000000000     0.000000000  0.178301111 -0.012098094
     0.814660000  1.880450000 27.713980000     0.000000000  0.000000000  0.036082872
  length of vectors
     6.468220000  6.468807281 27.789646463     0.178323479  0.178711080  0.036082872

VASP's OUTCAR for polymorph S513, relaxed in r2SCAN+D3(BJ)
  FREE ENERGIE OF THE ION-ELECTRON SYSTEM (eV)
  ---------------------------------------------------
  free  energy   TOTEN  =      -571.85413040 eV
  energy  without entropy=     -571.84129672  energy(sigma->0) =     -571.84771356
 Edisp (eV)   -5.15540
  in kB      -6.26781    -6.98869    -7.54686     0.10897    -0.22732     0.18110
  external pressure =       -6.93 kB  Pullay stress =        0.00 kB
 VOLUME and BASIS-vectors are now :
 -----------------------------------------------------------------------------
  energy-cutoff  :      600.00
  volume of cell :     1001.22
      direct lattice vectors                 reciprocal lattice vectors
     6.452319000  0.000000000  0.000000000     0.154983038  0.089303586  0.011985532
    -3.224021000  5.595168000  0.000000000     0.000000000  0.178725643  0.010639055
    -1.193470000 -1.650884000 27.733226000     0.000000000  0.000000000  0.036057832
  length of vectors
     6.452319000  6.457570469 27.807941545     0.179272211  0.179042020  0.036057832

VASP's OUTCAR for polymorph S513, relaxed in r2SCAN+D4
  FREE ENERGIE OF THE ION-ELECTRON SYSTEM (eV)
  ---------------------------------------------------
  free  energy   TOTEN  =      -570.87804986 eV
  energy  without entropy=     -570.86524203  energy(sigma->0) =     -570.87164595
  Edisp (eV):   -4.15943
  in kB      -4.79572    -4.43700    -3.79928     0.28803    -0.08857    -0.14863
  external pressure =       -4.34 kB  Pullay stress =        0.00 kB
 VOLUME and BASIS-vectors are now :
 -----------------------------------------------------------------------------
  energy-cutoff  :      600.00
  volume of cell :     1004.17
      direct lattice vectors                 reciprocal lattice vectors
     6.463602773 -0.003910099 -0.021827102     0.154809958  0.089499245  0.012833578
    -3.233049813  5.593870401 -0.010820888     0.000146414  0.178873609  0.011313706
    -1.288373504 -1.756895335 27.793795509     0.000121633  0.000139926  0.035993736
  length of vectors
     6.463640810  6.460968522 27.879054078     0.179278940  0.179231106  0.035994214

VASP's OUTCAR for polymorph S513, relaxed in r2SCAN+rVV10
  FREE ENERGIE OF THE ION-ELECTRON SYSTEM (eV)
  ---------------------------------------------------
  free  energy   TOTEN  =      -554.20027344 eV
  energy  without entropy=     -554.18714406  energy(sigma->0) =     -554.19370875
  in kB      -6.66184    -7.31910    -7.25970     0.02872    -0.28015     0.14963
  external pressure =       -7.08 kB  Pullay stress =        0.00 kB
 VOLUME and BASIS-vectors are now :
 -----------------------------------------------------------------------------
  energy-cutoff  :      600.00
  volume of cell :     1001.22
      direct lattice vectors                 reciprocal lattice vectors
     6.452319206  0.000000000  0.000000000     0.154983033  0.089303590  0.011985528
    -3.224021052  5.595167686 -0.000000000    -0.000000000  0.178725653  0.010639052
    -1.193469517 -1.650883536 27.733226106    -0.000000000  0.000000000  0.036057832
  length of vectors
     6.452319206  6.457570222 27.807941603     0.179272208  0.179042030  0.036057832

VASP's OUTCAR for CoBr2, relaxed in r2SCAN+D3(BJ)
  FREE ENERGIE OF THE ION-ELECTRON SYSTEM (eV)
  ---------------------------------------------------
  free  energy   TOTEN  =       -43.24410352 eV
  energy  without entropy=      -43.24410352  energy(sigma->0) =      -43.24410352
 Edisp (eV)   -0.38277
  in kB      -8.62795    -8.62795    -7.89111     0.00000     0.00000    -0.00000
  external pressure =       -8.38 kB  Pullay stress =        0.00 kB
 VOLUME and BASIS-vectors are now :
 -----------------------------------------------------------------------------
  energy-cutoff  :      600.00
  volume of cell :       73.46
      direct lattice vectors                 reciprocal lattice vectors
     3.728922989  0.000000000  0.000000000     0.268173948  0.154830301 -0.000000000
    -1.864461494  3.229342037  0.000000000    -0.000000000  0.309660602  0.000000000
     0.000000000  0.000000000  6.100041812     0.000000000 -0.000000000  0.163933303
  length of vectors
     3.728922989  3.728922989  6.100041812     0.309660602  0.309660602  0.163933303

VASP's OUTCAR for CoBr2, relaxed in r2SCAN+D4
  FREE ENERGIE OF THE ION-ELECTRON SYSTEM (eV)
  ---------------------------------------------------
  free  energy   TOTEN  =       -43.16759003 eV
  energy  without entropy=      -43.16759003  energy(sigma->0) =      -43.16759003
  Edisp (eV):   -0.30400
  in kB      -7.25498    -7.25498    -7.42399    -0.00000     0.00000     0.00000
  external pressure =       -7.31 kB  Pullay stress =        0.00 kB
 VOLUME and BASIS-vectors are now :
 -----------------------------------------------------------------------------
  energy-cutoff  :      600.00
  volume of cell :       73.93
      direct lattice vectors                 reciprocal lattice vectors
     3.729929410  0.000000000  0.000000000     0.268101589  0.154788524  0.000000000
    -1.864964705  3.230213623  0.000000000    -0.000000000  0.309577049  0.000000000
     0.000000000  0.000000000  6.135845564     0.000000000  0.000000000  0.162976723
  length of vectors
     3.729929410  3.729929410  6.135845564     0.309577049  0.309577049  0.162976723

VASP's OUTCAR for Fe3O4, relaxed in r2SCAN+D3(BJ)
  FREE ENERGIE OF THE ION-ELECTRON SYSTEM (eV)
  ---------------------------------------------------
  free  energy   TOTEN  =      -165.05070489 eV
  energy  without entropy=     -165.02304675  energy(sigma->0) =     -165.03687582
 Edisp (eV)   -1.25609
  in kB     -27.85645   -27.85645   -27.85645    -0.00000     0.00000    -0.00000
  external pressure =      -27.86 kB  Pullay stress =        0.00 kB
 VOLUME and BASIS-vectors are now :
 -----------------------------------------------------------------------------
  energy-cutoff  :      600.00
  volume of cell :      149.72
      direct lattice vectors                 reciprocal lattice vectors
     0.000000000  4.214504122  4.214504122    -0.118637919  0.118637919  0.118637919
     4.214504122  0.000000000  4.214504122     0.118637919 -0.118637919  0.118637919
     4.214504122  4.214504122  0.000000000     0.118637919  0.118637919 -0.118637919
  length of vectors
     5.960208888  5.960208888  5.960208888     0.205486904  0.205486904  0.205486904

VASP's OUTCAR for Fe3O4, relaxed in r2SCAN+D4
  FREE ENERGIE OF THE ION-ELECTRON SYSTEM (eV)
  ---------------------------------------------------
  free  energy   TOTEN  =      -165.28567189 eV
  energy  without entropy=     -165.25800792  energy(sigma->0) =     -165.27183991
  Edisp (eV):   -1.49047
  in kB     -27.19323   -27.19323   -27.19323    -0.00000     0.00000    -0.00000
  external pressure =      -27.19 kB  Pullay stress =        0.00 kB
 VOLUME and BASIS-vectors are now :
 -----------------------------------------------------------------------------
  energy-cutoff  :      600.00
  volume of cell :      149.65
      direct lattice vectors                 reciprocal lattice vectors
     0.000000000  4.213876779  4.213876779    -0.118655582  0.118655582  0.118655582
     4.213876779  0.000000000  4.213876779     0.118655582 -0.118655582  0.118655582
     4.213876779  4.213876779  0.000000000     0.118655582  0.118655582 -0.118655582
  length of vectors
     5.959321691  5.959321691  5.959321691     0.205517496  0.205517496  0.205517496

VASP's OUTCAR for Fe3O4, relaxed in r2SCAN+rVV10
  FREE ENERGIE OF THE ION-ELECTRON SYSTEM (eV)
  ---------------------------------------------------
  free  energy   TOTEN  =      -159.70860969 eV
  energy  without entropy=     -159.68084828  energy(sigma->0) =     -159.69472898
  in kB     -27.82535   -27.82535   -27.82535     0.00000     0.00000    -0.00000
  external pressure =      -27.83 kB  Pullay stress =        0.00 kB
 VOLUME and BASIS-vectors are now :
 -----------------------------------------------------------------------------
  energy-cutoff  :      600.00
  volume of cell :      149.63
      direct lattice vectors                 reciprocal lattice vectors
     0.000000000  4.213662627  4.213662627    -0.118661612  0.118661612  0.118661612
     4.213662627  0.000000000  4.213662627     0.118661612 -0.118661612  0.118661612
     4.213662627  4.213662627  0.000000000     0.118661612  0.118661612 -0.118661612
  length of vectors
     5.959018835  5.959018835  5.959018835     0.205527941  0.205527941  0.205527941

VASP's OUTCAR for FeBr2, relaxed in r2SCAN+D3(BJ)
  FREE ENERGIE OF THE ION-ELECTRON SYSTEM (eV)
  ---------------------------------------------------
  free  energy   TOTEN  =       -44.64186337 eV
  energy  without entropy=      -44.62894977  energy(sigma->0) =      -44.63540657
 Edisp (eV)   -0.41352
  in kB      -8.19842    -8.19842    -8.04463     0.00000    -0.00000    -0.00000
  external pressure =       -8.15 kB  Pullay stress =        0.00 kB
 VOLUME and BASIS-vectors are now :
 -----------------------------------------------------------------------------
  energy-cutoff  :      600.00
  volume of cell :       74.43
      direct lattice vectors                 reciprocal lattice vectors
     1.855122086  3.213165707  0.000000000     0.269524040  0.155609777  0.053393746
    -1.855122086  3.213165707  0.000000000    -0.269524040  0.155609777  0.053393746
     0.000000000 -2.142110472  6.242928442     0.000000000 -0.000000000  0.160181237
  length of vectors
     3.710244172  3.710244172  6.600211573     0.315766533  0.315766533  0.160181237

VASP's OUTCAR for FeBr2, relaxed in r2SCAN+D4
  FREE ENERGIE OF THE ION-ELECTRON SYSTEM (eV)
  ---------------------------------------------------
  free  energy   TOTEN  =       -44.56179361 eV
  energy  without entropy=      -44.54886289  energy(sigma->0) =      -44.55532825
  Edisp (eV):   -0.32984
  in kB      -8.53265    -8.53265    -8.38131     0.00000    -0.00000     0.00000
  external pressure =       -8.48 kB  Pullay stress =        0.00 kB
 VOLUME and BASIS-vectors are now :
 -----------------------------------------------------------------------------
  energy-cutoff  :      600.00
  volume of cell :       75.07
      direct lattice vectors                 reciprocal lattice vectors
     1.854879781  3.212746022 -0.000000000     0.269559249  0.155630105  0.052920455
    -1.854879781  3.212746022 -0.000000000    -0.269559249  0.155630105  0.052920455
    -0.000000000 -2.141830681  6.298761721     0.000000000  0.000000000  0.158761364
  length of vectors
     3.709759561  3.709759561  6.652957079     0.315726927  0.315726927  0.158761364

VASP's OUTCAR for Co, relaxed in r2SCAN+D3(BJ)
  FREE ENERGIE OF THE ION-ELECTRON SYSTEM (eV)
  ---------------------------------------------------
  free  energy   TOTEN  =       -29.12145482 eV
  energy  without entropy=      -29.11378405  energy(sigma->0) =      -29.11761943
 Edisp (eV)   -0.40602
  in kB     -53.06215   -53.06215   -57.90730     0.00000     0.00000    -0.00000
  external pressure =      -54.68 kB  Pullay stress =        0.00 kB
 VOLUME and BASIS-vectors are now :
 -----------------------------------------------------------------------------
  energy-cutoff  :      600.00
  volume of cell :       20.90
      direct lattice vectors                 reciprocal lattice vectors
     2.454371735  0.000000000  0.000000000     0.407436244  0.235233425  0.000000000
    -1.227185868  2.125548273  0.000000000     0.000000000  0.470466850  0.000000000
     0.000000000  0.000000000  4.005332596     0.000000000  0.000000000  0.249667156
  length of vectors
     2.454371735  2.454371735  4.005332596     0.470466850  0.470466850  0.249667156

VASP's OUTCAR for Co, relaxed in r2SCAN+D4
  FREE ENERGIE OF THE ION-ELECTRON SYSTEM (eV)
  ---------------------------------------------------
  free  energy   TOTEN  =       -29.01655328 eV
  energy  without entropy=      -29.00858201  energy(sigma->0) =      -29.01256764
  Edisp (eV):   -0.30006
  in kB     -52.61421   -52.61421   -58.64473     0.00000    -0.00000     0.00000
  external pressure =      -54.62 kB  Pullay stress =        0.00 kB
 VOLUME and BASIS-vectors are now :
 -----------------------------------------------------------------------------
  energy-cutoff  :      600.00
  volume of cell :       21.00
      direct lattice vectors                 reciprocal lattice vectors
     2.458169815 -0.000000000  0.000000000     0.406806720  0.234869969 -0.000000000
    -1.229084908  2.128837507  0.000000000     0.000000000  0.469739939 -0.000000000
     0.000000000  0.000000000  4.012634443    -0.000000000 -0.000000000  0.249212834
  length of vectors
     2.458169815  2.458169815  4.012634443     0.469739939  0.469739939  0.249212834

VASP's OUTCAR for Co, relaxed in r2SCAN+rVV10
  FREE ENERGIE OF THE ION-ELECTRON SYSTEM (eV)
  ---------------------------------------------------
  free  energy   TOTEN  =       -27.80532019 eV
  energy  without entropy=      -27.79729768  energy(sigma->0) =      -27.80130893
  in kB     -54.48990   -54.48990   -60.92899    -0.00000     0.00000    -0.00000
  external pressure =      -56.64 kB  Pullay stress =        0.00 kB
 VOLUME and BASIS-vectors are now :
 -----------------------------------------------------------------------------
  energy-cutoff  :      600.00
  volume of cell :       20.98
      direct lattice vectors                 reciprocal lattice vectors
     2.457487578 -0.000000000  0.000000000     0.406919656  0.234935173 -0.000000000
    -1.228743789  2.128246672  0.000000000     0.000000000  0.469870346 -0.000000000
     0.000000000  0.000000000  4.011756918    -0.000000000 -0.000000000  0.249267346
  length of vectors
     2.457487578  2.457487578  4.011756918     0.469870346  0.469870346  0.249267346

VASP's OUTCAR for ZnBr2, relaxed in r2SCAN+D3(BJ)
  FREE ENERGIE OF THE ION-ELECTRON SYSTEM (eV)
  ---------------------------------------------------
  free  energy   TOTEN  =       -77.75774950 eV
  energy  without entropy=      -77.75774950  energy(sigma->0) =      -77.75774950
 Edisp (eV)   -0.68749
  in kB      -0.54562    -0.54562    -0.36968     0.00000     0.00000    -0.00000
  external pressure =       -0.49 kB  Pullay stress =        0.00 kB
 VOLUME and BASIS-vectors are now :
 -----------------------------------------------------------------------------
  energy-cutoff  :      600.00
  volume of cell :      169.74
      direct lattice vectors                 reciprocal lattice vectors
     3.846170063  0.000000000  0.000000000     0.259998904  0.000000000  0.000000000
     0.000000000  3.846170063  0.000000000     0.000000000  0.259998904  0.000000000
     0.000000000  0.000000000 11.474027507     0.000000000  0.000000000  0.087153356
  length of vectors
     3.846170063  3.846170063 11.474027507     0.259998904  0.259998904  0.087153356

VASP's OUTCAR for ZnBr2, relaxed in r2SCAN+D4
  FREE ENERGIE OF THE ION-ELECTRON SYSTEM (eV)
  ---------------------------------------------------
  free  energy   TOTEN  =       -77.61622655 eV
  energy  without entropy=      -77.61622655  energy(sigma->0) =      -77.61622655
  Edisp (eV):   -0.53849
  in kB      -0.72087    -0.72087    -0.47523     0.00000     0.00000     0.00000
  external pressure =       -0.64 kB  Pullay stress =        0.00 kB
 VOLUME and BASIS-vectors are now :
 -----------------------------------------------------------------------------
  energy-cutoff  :      600.00
  volume of cell :      171.83
      direct lattice vectors                 reciprocal lattice vectors
     3.852863588  0.000000000  0.000000000     0.259547211  0.000000000  0.000000000
     0.000000000  3.852863588  0.000000000     0.000000000  0.259547211  0.000000000
     0.000000000  0.000000000 11.575413492     0.000000000  0.000000000  0.086390002
  length of vectors
     3.852863588  3.852863588 11.575413492     0.259547211  0.259547211  0.086390002

VASP's OUTCAR for ZnBr2 gas, relaxed in r2SCAN+D3(BJ)
  FREE ENERGIE OF THE ION-ELECTRON SYSTEM (eV)
  ---------------------------------------------------
  free  energy   TOTEN  =       -37.36568174 eV
  energy  without entropy=      -37.36568174  energy(sigma->0) =      -37.36568174
 Edisp (eV)   -0.02162
  in kB      -0.00797    -0.01534    -0.01302    -0.00017     0.00049     0.00067
  external pressure =       -0.01 kB  Pullay stress =        0.00 kB
 VOLUME and BASIS-vectors are now :
 -----------------------------------------------------------------------------
  energy-cutoff  :      600.00
  volume of cell :     2601.62
      direct lattice vectors                 reciprocal lattice vectors
    13.271510000  0.000000000  0.000000000     0.075349376 -0.000000000 -0.000000000
     0.000000000 13.576970000  0.000000000     0.000000000  0.073654136 -0.000000000
     0.000000000  0.000000000 14.438470000     0.000000000 -0.000000000  0.069259416
  length of vectors
    13.271510000 13.576970000 14.438470000     0.075349376  0.073654136  0.069259416

VASP's OUTCAR for ZnBr2 gas, relaxed in r2SCAN+D4
  FREE ENERGIE OF THE ION-ELECTRON SYSTEM (eV)
  ---------------------------------------------------
  free  energy   TOTEN  =       -37.36087052 eV
  energy  without entropy=      -37.36087052  energy(sigma->0) =      -37.36087052
  Edisp (eV):   -0.01681
  in kB      -0.00782    -0.01523    -0.01297    -0.00015     0.00054     0.00071
  external pressure =       -0.01 kB  Pullay stress =        0.00 kB
 VOLUME and BASIS-vectors are now :
 -----------------------------------------------------------------------------
  energy-cutoff  :      600.00
  volume of cell :     2601.62
      direct lattice vectors                 reciprocal lattice vectors
    13.271510000  0.000000000  0.000000000     0.075349376 -0.000000000 -0.000000000
     0.000000000 13.576970000  0.000000000     0.000000000  0.073654136 -0.000000000
     0.000000000  0.000000000 14.438470000     0.000000000 -0.000000000  0.069259416
  length of vectors
    13.271510000 13.576970000 14.438470000     0.075349376  0.073654136  0.069259416

VASP's OUTCAR for ZnBr2 gas, relaxed in r2SCAN+rVV10
  FREE ENERGIE OF THE ION-ELECTRON SYSTEM (eV)
  ---------------------------------------------------
  free  energy   TOTEN  =       -36.1284397742 eV
  energy  without entropy=      -36.1284397742  energy(sigma->0) =      -36.12843977
  in kB       -0.0051855     -0.0139083     -0.0127083     -0.0017045     -0.0023709     -0.0011808
  external PRESSURE =      -0.0106007 kB  Pullay stress =       0.0000000 kB
 VOLUME and BASIS-vectors are now :
 -----------------------------------------------------------------------------
  energy-cutoff  :      600.00
  volume of cell :     2601.62
      direct lattice vectors                 reciprocal lattice vectors
    13.271510000  0.000000000  0.000000000     0.075349376 -0.000000000 -0.000000000
     0.000000000 13.576970000  0.000000000     0.000000000  0.073654136 -0.000000000
     0.000000000  0.000000000 14.438470000     0.000000000 -0.000000000  0.069259416
  length of vectors
    13.271510000 13.576970000 14.438470000     0.075349376  0.073654136  0.069259416
